# Thermal expansion and heat capacity: Ho2Re3H18, polymorph S24

The nominal charges in Ho2Re3H18 are Ho +3, Re +4 and H -1.

Thermal expansion and heat capacity of polymorph S24, from harmonic phonons in the learned potential
| At 300 K | Value | Error bar | The bar covers |
| --- | --- | --- | --- |
| Volume expansion, first order (10⁻⁶/K) | 27.8 | ±3.0 | supercell, mesh and strain; the two theories; the potential against DFT |
| Volume expansion, quasi-harmonic over volume (10⁻⁶/K) | 30.7 | ±3.1 | the two theories; the fit's range; the potential against DFT |
| Grüneisen parameter, αBV/Cv | 1.18 | ±0.12 | supercell, mesh and strain; the two theories; the potential against DFT |
| Cp (J/(K mol of atoms)) | 10.15 | ±0.02 | supercell, mesh and strain; the expansion's bar |
| Vibrational entropy (J/(K mol of atoms)) | 11.66 | ±0.12 | supercell, mesh and strain; the potential against DFT |
| Static bulk modulus (GPa) | 97.6 | ±1.0 | supercell, mesh and strain; the potential against DFT |
| Bulk modulus, quasi-harmonic over volume (GPa) | 89.4 | ±1.7 | the fit's range; the potential against DFT |
| Cp (J/(g K)) | 0.258 | ±0.001 | supercell, mesh and strain; the expansion's bar |
| Debye temperature of the hot limit, from the mean square frequency (K) | 2091 | not calculated | nothing |

Linear expansion of S24 at 300 K, to first order (10⁻⁶/K)
| Run | Along a | Along b | Along c | Least principal value | Middle | Greatest |
| --- | --- | --- | --- | --- | --- | --- |
| Main | 5.2 | 7.7 | 13.4 | 0.3 | 8.3 | 19.2 |
| Repeated with other settings | 5.0 | 7.7 | 13.2 | 0.3 | 8.3 | 19.0 |

Against temperature
| T (K) | Volume expansion, first order (10⁻⁶/K) | Volume expansion, quasi-harmonic over volume (10⁻⁶/K) | Cp, first order (J/(g K)) | Bulk modulus, quasi-harmonic over volume (GPa) |
| --- | --- | --- | --- | --- |
| 100 | 17.9 | 19.4 | 0.119 | 92.1 |
| 200 | 23.0 | 25.2 | 0.186 | 90.8 |
| 300 | 27.8 | 30.7 | 0.258 | 89.4 |
| 400 | 31.9 | 35.7 | 0.324 | 87.8 |
| 600 | 37.7 | 43.6 | 0.429 | 84.3 |
| 900 | 42.5 | 52.1 | 0.526 | 78.7 |

Sources of the error bar on the first-order volume expansion of S24, added in quadrature
| Source | Arithmetic | Change (10⁻⁶/K) |
| --- | --- | --- |
| supercell, mesh and strain | 27.51 − 27.77 | −0.26 |
| the two theories | 30.70 − 27.77 | 2.93 |
| the potential against DFT | 27.77 × (1.01²/1.00 − 1) | 0.56 |

Limits and warnings
No bar covers anharmonicity beyond the quasi-harmonic level or the functional's error. The test against DFT enters only as overall ratios of the forces in a fixed cell, and strains nothing, so the potential's error can be far over these bars, most of all in the bulk modulus.
In S24 41% of the rms force at 300 K isn't harmonic, so its values at that temperature and above are rough.
For Ho in S24 45% of the rms force isn't harmonic at 100 K, so that element's motion is rough from there.
No separate long-range electric term is added to the phonons, so the splitting of longitudinal from transverse optical modes is missing at Γ and rough near it.
Values above room temperature assume that the phase survives.

Wall time and hardware
The relaxation and the phonons at rest, under strain and at each volume, with their tests, in the learned potential, for S24 (46 atoms in the cell): 45 s on one H100 and 20 CPU cores, both shared with up to five other calculations.
